# Excerpts of the DFT runs: ZnSb12O19

Calculated with VASP (r²SCAN+rVV10).

The nominal charges in ZnSb12O19 are Zn +2, Sb +3 and O -2.

VASP, the last line of OSZICAR for every state that had DFT:
polymorph S1, state S1, 64 atoms: 1 F= -.93395770E+03 E0= -.93395770E+03  d E =-.392061E-17
    E0 / atoms = -933.95770 / 64 = -14.59309 eV
polymorph F3, state F3-1, 64 atoms: 1 F= -.93388229E+03 E0= -.93388229E+03  d E =-.140916E-16
    E0 / atoms = -933.88229 / 64 = -14.59191 eV
polymorph S4, state S4, 64 atoms: 1 F= -.93376075E+03 E0= -.93376075E+03  d E =-.130359E-28
    E0 / atoms = -933.76075 / 64 = -14.59001 eV
polymorph S153, state S153, 64 atoms: 1 F= -.93304971E+03 E0= -.93304971E+03  d E =-.921781E-16
    E0 / atoms = -933.04971 / 64 = -14.57890 eV
polymorph S144, state S144, 64 atoms: 1 F= -.93304746E+03 E0= -.93304746E+03  d E =-.282455E-33
    E0 / atoms = -933.04746 / 64 = -14.57887 eV
polymorph S305, state S305, 32 atoms: 1 F= -.46641689E+03 E0= -.46641689E+03  d E =-.406481E-25
    E0 / atoms = -466.41689 / 32 = -14.57553 eV
polymorph S380, state S380, 32 atoms: 1 F= -.46641612E+03 E0= -.46641612E+03  d E =-.125999E-27
    E0 / atoms = -466.41612 / 32 = -14.57550 eV
polymorph S687, state S687, 32 atoms: 1 F= -.46624788E+03 E0= -.46624788E+03  d E =-.158941E-27
    E0 / atoms = -466.24788 / 32 = -14.57025 eV
polymorph S1, state F1-SQS, 64 atoms: 1 F= -.93229110E+03 E0= -.93229110E+03  d E =-.738765E-16
    E0 / atoms = -932.29110 / 64 = -14.56705 eV
The same for the competing phases that are in no reaction up to 1200 K:
ZnO, 4 atoms: 1 F= -.35157813E+02 E0= -.35157813E+02  d E =-.152655E-26
    E0 / atoms = -35.15781 / 4 = -8.78945 eV

VASP's OSZICAR for state S1:
       N       E                     dE             d eps       ncg     rms          rms(c)
DAV:   1    -0.934029319373E+03   -0.93403E+03   -0.13161E+01 14208   0.316E+01    0.422E+00
DAV:   2    -0.933910270923E+03    0.11905E+00   -0.19278E+00 14160   0.204E+01    0.174E+00
DAV:   3    -0.933942149171E+03   -0.31878E-01   -0.57393E-01 15040   0.712E+00    0.121E+00
DAV:   4    -0.933953094799E+03   -0.10946E-01   -0.10790E-01 14880   0.334E+00    0.112E+00
DAV:   5    -0.933958123602E+03   -0.50288E-02   -0.27149E-02 15040   0.135E+00    0.580E-01
DAV:   6    -0.933957570535E+03    0.55307E-03   -0.97633E-03 15040   0.114E+00    0.101E-01
DAV:   7    -0.933957779615E+03   -0.20908E-03   -0.37857E-03 15040   0.574E-01    0.742E-02
DAV:   8    -0.933957831959E+03   -0.52344E-04   -0.91109E-04 14152   0.279E-01    0.570E-02
DAV:   9    -0.933957776296E+03    0.55663E-04   -0.23921E-04  8344   0.222E-01    0.332E-02
DAV:  10    -0.933957719976E+03    0.56321E-04   -0.10536E-04  7576   0.161E-01    0.107E-02
DAV:  11    -0.933957699310E+03    0.20666E-04   -0.44687E-05  6592   0.934E-02    0.959E-03
DAV:  12    -0.933957700105E+03   -0.79517E-06   -0.21743E-05  5984   0.718E-02
   1 F= -.93395770E+03 E0= -.93395770E+03  d E =-.392061E-17

VASP's OUTCAR for state S1, positions and forces, with the atoms in the order O O O O O O O O O O O O O O O O O O O O O O O O O O O O O O O O O O O O O O Zn Zn Sb Sb Sb Sb Sb Sb Sb Sb Sb Sb Sb Sb Sb Sb Sb Sb Sb Sb Sb Sb Sb Sb Sb Sb:
 POSITION                                       TOTAL-FORCE (eV/Angst)
 -----------------------------------------------------------------------------------
      9.18854      5.35352      6.37496        -0.015989     -0.004743      0.003036
     11.63572      4.96042      6.66312         0.003192     -0.006626      0.010279
      5.11733      5.12895      7.62346        -0.004883      0.009011      0.004847
      5.03034     12.08624      6.46157         0.010919     -0.006653      0.007085
      9.80484     11.52980      5.36938         0.004224      0.004012      0.005552
      8.73104     10.71524      2.42499        -0.003920      0.000476     -0.007698
      2.39584      9.58134      5.20307        -0.010520      0.000869      0.008878
     10.81598      8.44184      2.35857         0.000691      0.006246      0.002381
      7.82329      9.85753      6.72977        -0.002275     -0.001569      0.015632
      7.85450      8.29908      2.59849         0.006598     -0.003831     -0.013630
      9.12544      6.41939      3.73800        -0.008350      0.000143      0.000015
     11.31043      7.07201      4.91172         0.005368      0.028568      0.008763
      4.43539      7.51890      5.61116        -0.008310     -0.001506     -0.007363
      5.23196      9.29596      7.61348        -0.003350      0.005962      0.001677
      7.56727      5.29345      8.40887         0.005728      0.001283      0.001479
      4.41423      4.16956      4.77065         0.012981     -0.005003     -0.003730
     11.86238      3.51355      9.09212         0.005006      0.001274     -0.000317
      7.08566      7.34862      6.59235         0.006872      0.002909      0.008466
      6.20294      5.96421      3.29364        -0.001432      0.003968     -0.007334
      9.94994      2.57446      1.04205         0.002771      0.000513      0.001707
     12.95403      9.13061     10.56016         0.010204      0.010436     -0.011787
      3.30752      1.58337      3.76393        -0.001089      0.006826      0.000858
      3.26437     10.20057      1.29146         0.003883     -0.002519      0.008327
     11.32954     13.79314     11.30400        -0.004578      0.009345      0.007069
     10.47333     12.87964      7.94340        -0.006596     -0.005761      0.008342
     13.31929     11.68550     11.00371        -0.004263      0.006693      0.002900
      2.96847     10.78962      7.96874        -0.001868      0.010115     -0.004975
      5.95974      7.71201      0.95023        -0.000560      0.003175     -0.002542
      9.82814     10.47589      8.08128         0.002606      0.003160     -0.010732
     10.33207      8.21098      9.68359        -0.012779      0.002759     -0.001319
      7.57995      3.14087      0.66221        -0.004285      0.006499      0.012522
      5.99000      9.79613     10.67745         0.006169     -0.002065     -0.004719
      3.17800      7.40363      0.89732        -0.003418     -0.002771     -0.004476
      5.30403      3.25399      2.55679         0.001284      0.001877     -0.000746
      5.43961      6.70910     10.06010         0.016402      0.002006      0.007672
     10.44506      1.78020      3.29465        -0.000232     -0.012047     -0.006804
      5.41912      5.18608      0.52898        -0.002841      0.002741      0.007887
      7.88260      8.56912      9.26300        -0.000463     -0.003670     -0.005824
      3.75481      4.19776      6.64828         0.007827      0.005261     -0.006253
      5.93361      8.35925      9.27983        -0.010606     -0.003294     -0.007137
     11.85410     11.54016      5.25460         0.002110      0.012912     -0.017202
      7.12957      9.85984      1.55342         0.000239     -0.008998      0.010051
      2.72452      8.00588      6.38037         0.009628     -0.013808      0.013276
     10.43908      5.27123      4.80780         0.028566     -0.010497     -0.030574
      5.88905      4.95026      9.43729        -0.000326     -0.006439     -0.008529
      9.56699      8.37104      3.89577        -0.004677     -0.004533     -0.006425
     10.31423      4.86702      8.16602        -0.006078      0.000493     -0.004341
      3.18355      8.62017      2.48398         0.003015      0.005351     -0.009566
      7.02516      5.37551      6.46928        -0.012005     -0.009001     -0.008189
      6.01634      8.78745      5.79568        -0.004802      0.007905     -0.006289
      9.12315      8.57077      7.75257         0.001220      0.001042      0.006089
      4.51877      5.02496      2.93020        -0.007942     -0.000027      0.018783
     13.29217     13.65110     11.01274         0.000176      0.002455     -0.008045
      8.68993     11.70497      6.92995         0.008009     -0.001856     -0.003515
      1.31891      5.79338      0.55701        -0.009762     -0.009373      0.012573
     12.15576      7.36179     10.52732         0.003526     -0.005351     -0.007351
      5.03272      2.27663      4.38012        -0.008532      0.000649     -0.005001
      2.27706      2.18138      1.92751        -0.005212     -0.004854      0.007419
     11.28574     11.52090      9.24734        -0.004002     -0.008143     -0.002509
      8.55190      2.66589      2.51609         0.002801     -0.006772      0.002817
      4.87875     11.21287      8.20920         0.001418     -0.009413     -0.002393
      8.88377      7.71643     10.99185         0.002129     -0.007878     -0.000426
      7.73723     11.12257     10.96348        -0.003524      0.004301      0.002677
      7.34049      6.48347      1.78219         0.003910     -0.002234      0.018677
 -----------------------------------------------------------------------------------
    total drift:                               -0.010663     -0.001480     -0.031091
